# Ordering by a cluster expansion and Monte Carlo: Y12ZnSn4

DFT here is VASP in r²SCAN+rVV10.

## The cells

The lattice of Y12ZnSn4 (F1), in its primitive cell (Å, degrees and fractional coordinates), with the shared sites' fillings Zn 0.2, Sn 0.8
C2/m; a 8.500, b 8.500, c 8.118, α 112.9, β 112.9, γ 69.2
Y 0.484 0.099 0.230
Y 0.901 0.516 0.770
Zn/Sn 0.848 0.152 0.500
Y 0.376 0.736 0.235
Zn/Sn 0.677 0.677 0.063
Y 0.624 0.264 0.765
Y 0.081 0.081 0.892
Y 0.736 0.376 0.235
Y 0.099 0.484 0.230
Y 0.516 0.901 0.770
Y 0.807 0.807 0.514
Zn/Sn 0.323 0.323 0.937
Zn/Sn 0.500 0.500 0.500
Y 0.264 0.624 0.765
Y 0.919 0.919 0.108
Y 0.193 0.193 0.486
Zn/Sn 0.152 0.848 0.500

The last line of VASP's OSZICAR on the fine mesh, in eV for the primitive cell
F1-1, 17 atoms: 1 F= -.35568189E+03 E0= -.35564576E+03  d E =-.722583E-01
O2, 51 atoms: 1 F= -.10669483E+04 E0= -.10668503E+04  d E =-.196145E+00
O3, 34 atoms: 1 F= -.71122693E+03 E0= -.71116461E+03  d E =-.124634E+00
F1-3, 34 atoms: 1 F= -.71122055E+03 E0= -.71115791E+03  d E =-.125262E+00
O5, 34 atoms: 1 F= -.71119259E+03 E0= -.71112422E+03  d E =-.136734E+00
O6, 34 atoms: 1 F= -.71116098E+03 E0= -.71109562E+03  d E =-.130723E+00
O7, 34 atoms: 1 F= -.71105511E+03 E0= -.71098823E+03  d E =-.133770E+00
O8, 34 atoms: 1 F= -.71102996E+03 E0= -.71096729E+03  d E =-.125338E+00
O9, 34 atoms: 1 F= -.71100084E+03 E0= -.71093783E+03  d E =-.126016E+00
F1-5, 34 atoms: 1 F= -.71099584E+03 E0= -.71092700E+03  d E =-.137667E+00
O11, 34 atoms: 1 F= -.71076750E+03 E0= -.71070331E+03  d E =-.128386E+00
O12, 34 atoms: 1 F= -.71067872E+03 E0= -.71060644E+03  d E =-.144573E+00
F1-SQS, 34 atoms: 1 F= -.71056293E+03 E0= -.71050330E+03  d E =-.119251E+00
O14, 17 atoms: 1 F= -.35500108E+03 E0= -.35496728E+03  d E =-.675855E-01
O15, 34 atoms: 1 F= -.70998358E+03 E0= -.70991465E+03  d E =-.137859E+00

Orderings in DFT, in meV per atom from the lowest. Those without an earlier name are named O with their rank
| Ordering | Atoms | Space group | Volume (Å³/atom) | Gap in r²SCAN+rVV10 (eV) | DFT | Predicted with it left out |
| --- | --- | --- | --- | --- | --- | --- |
| F1-1 | 17 | C2/m | 28.77 | 0.000 | 0.00 | −0.84 |
| O2 | 51 | P1 | 28.74 | 0.000 | 1.71 | 2.09 |
| O3 | 34 | P1 | 28.71 | 0.000 | 3.73 | 5.14 |
| F1-3 | 34 | C2 | 28.72 | 0.000 | 3.93 | 3.56 |
| O5 | 34 | P2 | 28.77 | 0.000 | 4.92 | 4.39 |
| O6 | 34 | P2 | 28.74 | 0.000 | 5.76 | 5.45 |
| O7 | 34 | P-1 | 28.73 | 0.000 | 8.92 | 8.14 |
| O8 | 34 | P-1 | 28.73 | 0.000 | 9.54 | 10.12 |
| O9 | 34 | P2/m | 28.71 | 0.000 | 10.40 | 10.20 |
| F1-5 | 34 | C2 | 28.73 | 0.000 | 10.72 | 9.72 |
| O11 | 34 | P1 | 28.84 | 0.000 | 17.30 | 19.49 |
| O12 | 34 | P1 | 28.85 | 0.000 | 20.15 | 19.39 |
| F1-SQS | 34 | P1 | 28.81 | 0.000 | 23.18 | 23.90 |
| O14 | 17 | Cm | 28.97 | 0.000 | 39.91 | 38.04 |
| O15 | 34 | P-1 | 28.92 | 0.000 | 40.50 | 41.25 |

## The lowest new orderings as DFT relaxed them

O2: a 8.570, b 12.672, c 15.050, α 107.1, β 102.8, γ 100.8
Y 0.478 0.988 0.115
Y 0.981 0.085 0.422
Zn 0.784 0.932 0.215
Y 0.784 0.413 0.319
Sn 0.107 0.432 0.244
Y 0.549 0.922 0.341
Y 0.832 0.756 0.322
Y 0.902 0.168 0.204
Y 0.340 0.247 0.235
Y 0.860 0.344 0.559
Y 0.172 0.367 0.441
Sn 0.227 0.900 0.422
Sn 0.664 0.167 0.334
Y 0.423 0.160 0.467
Y 0.495 0.578 0.343
Y 0.155 0.968 0.227
Sn 0.548 0.397 0.448
Y 0.133 0.657 0.444
Y 0.656 0.759 0.764
Sn 0.445 0.605 0.553
Y 0.455 0.073 0.658
Sn 0.777 0.096 0.582
Y 0.209 0.591 0.676
Y 0.501 0.424 0.658
Y 0.570 0.841 0.539
Y 0.006 0.908 0.569
Y 0.534 0.012 0.891
Y 0.846 0.035 0.776
Sn 0.891 0.569 0.756
Zn 0.332 0.834 0.668
Y 0.095 0.825 0.794
Y 0.162 0.241 0.674
Y 0.820 0.632 0.559
Sn 0.220 0.059 0.780
Y 0.801 0.323 0.778
Y 0.327 0.427 0.096
Sn 0.114 0.273 0.886
Y 0.120 0.742 0.990
Sn 0.438 0.766 0.910
Y 0.882 0.260 0.012
Y 0.173 0.089 0.990
Y 0.238 0.508 0.872
Y 0.678 0.576 0.905
Y 0.195 0.676 0.220
Y 0.512 0.705 0.108
Sn 0.558 0.236 0.084
Zn 0.002 0.499 0.997
Y 0.764 0.495 0.124
Y 0.831 0.913 0.012
Y 0.489 0.298 0.891
Sn 0.885 0.734 0.116
Energy 1.71 meV per atom.

O3: a 8.539, b 9.209, c 12.670, α 85.8, β 79.3, γ 88.9
Y 0.234 0.631 0.878
Y 0.578 0.179 0.933
Zn 0.327 0.323 0.825
Y 0.806 0.688 0.928
Sn 0.986 0.625 0.694
Y 0.206 0.318 0.061
Y 0.675 0.517 0.403
Y 0.619 0.503 0.761
Y 0.415 0.838 0.065
Y 0.778 0.357 0.125
Y 0.960 0.336 0.856
Sn 0.013 0.376 0.305
Zn 0.503 0.503 0.002
Y 0.374 0.485 0.245
Y 0.331 0.482 0.598
Y 0.045 0.668 0.147
Sn 0.670 0.673 0.170
Y 0.722 0.150 0.373
Y 0.087 0.660 0.435
Sn 0.829 0.832 0.330
Y 0.302 0.201 0.430
Sn 0.485 0.136 0.191
Y 0.694 0.795 0.576
Y 0.175 0.017 0.909
Y 0.125 0.028 0.244
Y 0.916 0.337 0.566
Y 0.275 0.853 0.628
Y 0.454 0.845 0.352
Sn 0.516 0.865 0.811
Sn 0.998 0.999 0.499
Y 0.875 0.984 0.753
Y 0.822 0.988 0.093
Y 0.546 0.158 0.649
Sn 0.178 0.175 0.678
Energy 3.73 meV per atom.

O5: a 8.102, b 9.763, c 12.447, α 90.0, β 96.6, γ 90.0
Y 0.940 0.806 0.705
Y 0.060 0.806 0.295
Zn 1.000 0.652 0.500
Y 0.679 0.180 0.445
Sn 0.389 1.000 0.320
Y 0.314 0.819 0.554
Y 0.811 1.000 0.919
Y 0.685 0.819 0.447
Y 0.934 0.193 0.710
Y 0.065 0.193 0.290
Y 0.710 0.001 0.191
Sn 0.610 1.000 0.680
Sn 1.000 0.998 0.500
Y 0.321 0.180 0.555
Y 0.188 0.000 0.082
Y 0.289 0.001 0.809
Sn 1.000 0.352 0.500
Y 0.444 0.314 0.211
Y 0.555 0.314 0.789
Sn 0.500 0.159 0.000
Y 0.183 0.677 0.945
Sn 0.879 0.500 0.825
Y 0.817 0.325 0.055
Y 0.309 0.503 0.422
Y 0.183 0.325 0.945
Y 0.443 0.691 0.211
Y 0.557 0.691 0.789
Y 0.201 0.505 0.690
Sn 0.120 0.500 0.175
Zn 0.500 0.502 0.000
Y 0.817 0.677 0.055
Y 0.691 0.503 0.578
Y 0.799 0.505 0.310
Sn 0.500 0.843 0.000
Energy 4.92 meV per atom.

O6: a 8.120, b 9.743, c 12.437, α 90.0, β 96.7, γ 90.0
Y 0.949 0.812 0.696
Y 0.051 0.812 0.304
Zn 1.000 0.648 0.500
Y 0.685 0.177 0.447
Sn 0.382 0.000 0.325
Y 0.308 0.823 0.553
Y 0.812 0.000 0.918
Y 0.691 0.823 0.447
Y 0.944 0.189 0.708
Y 0.056 0.189 0.293
Y 0.702 0.001 0.192
Sn 0.617 0.000 0.676
Zn 1.000 0.001 0.500
Y 0.314 0.177 0.553
Y 0.187 0.000 0.082
Y 0.297 0.001 0.808
Sn 1.000 0.352 0.500
Y 0.434 0.309 0.213
Y 0.566 0.309 0.787
Sn 0.500 0.158 0.000
Y 0.174 0.682 0.942
Sn 0.888 0.501 0.819
Y 0.823 0.322 0.056
Y 0.308 0.503 0.423
Y 0.176 0.322 0.944
Y 0.431 0.695 0.214
Y 0.568 0.695 0.786
Y 0.210 0.503 0.691
Sn 0.111 0.501 0.181
Sn 0.500 0.503 0.000
Y 0.826 0.682 0.058
Y 0.691 0.503 0.577
Y 0.789 0.503 0.309
Sn 0.500 0.843 0.000
Energy 5.76 meV per atom.

O7: a 8.529, b 9.222, c 12.675, α 86.0, β 79.1, γ 89.0
Y 0.076 0.668 0.432
Y 0.728 0.134 0.373
Zn 0.824 0.822 0.325
Y 0.880 0.993 0.747
Sn 0.516 0.876 0.806
Y 0.121 0.007 0.254
Y 0.828 0.981 0.099
Y 0.696 0.809 0.565
Y 0.273 0.867 0.629
Y 0.925 0.333 0.570
Y 0.544 0.165 0.645
Sn 0.485 0.125 0.196
Sn 0.000 0.000 0.501
Y 0.305 0.191 0.437
Y 0.173 0.019 0.902
Y 0.457 0.835 0.356
Zn 0.177 0.179 0.677
Y 0.585 0.161 0.936
Y 0.223 0.649 0.873
Sn 0.327 0.328 0.826
Y 0.374 0.479 0.255
Sn 0.015 0.369 0.308
Y 0.627 0.521 0.747
Y 0.323 0.487 0.594
Y 0.197 0.298 0.074
Y 0.778 0.351 0.128
Y 0.416 0.839 0.065
Y 0.045 0.659 0.149
Sn 0.986 0.632 0.693
Sn 0.500 0.500 0.001
Y 0.804 0.702 0.927
Y 0.678 0.514 0.408
Y 0.956 0.341 0.852
Sn 0.674 0.672 0.175
Energy 8.92 meV per atom.

O8: a 8.530, b 9.229, c 12.672, α 86.0, β 79.0, γ 88.9
Y 0.084 0.659 0.436
Y 0.723 0.147 0.374
Sn 0.828 0.828 0.328
Y 0.881 0.995 0.748
Sn 0.516 0.870 0.808
Y 0.125 0.025 0.248
Y 0.825 0.987 0.094
Y 0.695 0.802 0.575
Y 0.274 0.864 0.629
Y 0.923 0.331 0.570
Y 0.541 0.161 0.649
Sn 0.486 0.127 0.195
Sn 0.003 0.000 0.502
Y 0.303 0.193 0.439
Y 0.176 0.021 0.902
Y 0.453 0.838 0.354
Zn 0.177 0.178 0.679
Y 0.578 0.169 0.932
Y 0.227 0.637 0.872
Zn 0.323 0.323 0.823
Y 0.376 0.476 0.253
Sn 0.015 0.374 0.307
Y 0.620 0.506 0.753
Y 0.325 0.480 0.599
Y 0.198 0.308 0.062
Y 0.778 0.354 0.128
Y 0.417 0.841 0.065
Y 0.048 0.662 0.147
Sn 0.985 0.630 0.694
Sn 0.498 0.500 1.000
Y 0.806 0.698 0.926
Y 0.676 0.514 0.407
Y 0.960 0.339 0.852
Sn 0.673 0.673 0.173
Energy 9.54 meV per atom.

O9: a 8.124, b 9.746, c 12.423, α 90.0, β 97.0, γ 90.0
Y 0.941 0.805 0.702
Y 0.058 0.805 0.298
Zn 1.000 0.643 0.500
Y 0.686 0.184 0.448
Sn 0.388 0.001 0.322
Y 0.314 0.818 0.553
Y 0.812 0.001 0.917
Y 0.686 0.818 0.448
Y 0.941 0.197 0.702
Y 0.058 0.197 0.298
Y 0.707 0.001 0.193
Sn 0.612 0.001 0.678
Sn 1.000 0.001 0.500
Y 0.314 0.184 0.553
Y 0.187 0.001 0.083
Y 0.292 0.001 0.807
Zn 1.000 0.359 0.500
Y 0.435 0.308 0.214
Y 0.564 0.308 0.786
Sn 0.500 0.157 0.000
Y 0.175 0.681 0.943
Sn 0.886 0.501 0.821
Y 0.824 0.321 0.057
Y 0.302 0.501 0.426
Y 0.175 0.321 0.943
Y 0.435 0.694 0.214
Y 0.564 0.694 0.786
Y 0.204 0.501 0.690
Sn 0.113 0.501 0.180
Sn 0.500 0.501 0.000
Y 0.824 0.681 0.057
Y 0.697 0.501 0.575
Y 0.796 0.501 0.310
Sn 0.500 0.845 0.000
Energy 10.40 meV per atom.

O11: a 8.552, b 9.242, c 12.676, α 85.7, β 79.0, γ 89.2
Y 0.085 0.662 0.436
Y 0.724 0.148 0.375
Sn 0.829 0.831 0.329
Y 0.868 0.975 0.756
Zn 0.517 0.862 0.809
Y 0.128 0.021 0.246
Y 0.826 0.988 0.091
Y 0.694 0.797 0.577
Y 0.278 0.852 0.630
Y 0.912 0.337 0.568
Y 0.542 0.147 0.654
Sn 0.486 0.135 0.191
Sn 0.001 0.999 0.501
Y 0.306 0.203 0.427
Y 0.179 0.013 0.906
Y 0.455 0.844 0.353
Sn 0.169 0.170 0.672
Y 0.583 0.170 0.936
Y 0.232 0.646 0.875
Sn 0.327 0.328 0.829
Y 0.375 0.489 0.245
Sn 0.013 0.376 0.307
Y 0.626 0.513 0.758
Y 0.329 0.485 0.596
Y 0.199 0.313 0.071
Y 0.775 0.358 0.125
Y 0.422 0.836 0.057
Y 0.048 0.667 0.146
Sn 0.987 0.624 0.696
Zn 0.494 0.512 0.999
Y 0.802 0.684 0.931
Y 0.675 0.516 0.404
Y 0.956 0.333 0.854
Sn 0.672 0.675 0.172
Energy 17.30 meV per atom.

O12: a 8.565, b 9.228, c 12.672, α 85.8, β 79.1, γ 89.3
Y 0.087 0.668 0.435
Y 0.727 0.141 0.377
Sn 0.832 0.827 0.329
Y 0.874 0.986 0.746
Sn 0.515 0.874 0.807
Y 0.131 0.017 0.256
Y 0.823 0.986 0.097
Y 0.700 0.811 0.571
Y 0.278 0.857 0.623
Y 0.916 0.333 0.564
Y 0.544 0.163 0.648
Zn 0.485 0.127 0.194
Zn 0.003 0.002 0.500
Y 0.305 0.189 0.426
Y 0.174 0.014 0.907
Y 0.460 0.845 0.349
Sn 0.171 0.172 0.671
Y 0.582 0.162 0.939
Y 0.225 0.648 0.873
Sn 0.327 0.329 0.829
Y 0.371 0.483 0.253
Sn 0.015 0.367 0.310
Y 0.627 0.519 0.748
Y 0.325 0.486 0.595
Y 0.192 0.301 0.074
Y 0.769 0.348 0.130
Y 0.416 0.841 0.068
Y 0.045 0.660 0.147
Sn 0.988 0.633 0.691
Sn 0.499 0.498 0.002
Y 0.806 0.698 0.928
Y 0.673 0.513 0.407
Y 0.954 0.340 0.854
Sn 0.674 0.670 0.172
Energy 20.15 meV per atom.

O14: a 8.129, b 8.523, c 8.523, α 69.6, β 112.0, γ 112.0
Y 0.770 0.901 0.516
Y 0.216 0.480 0.103
Sn 0.496 0.841 0.156
Y 0.774 0.267 0.622
Zn 0.927 0.318 0.318
Y 0.233 0.738 0.378
Y 0.106 0.921 0.921
Y 0.774 0.622 0.267
Y 0.770 0.516 0.901
Y 0.216 0.103 0.480
Y 0.496 0.197 0.197
Sn 0.065 0.680 0.680
Sn 0.496 0.497 0.497
Y 0.233 0.378 0.738
Y 0.883 0.083 0.083
Y 0.510 0.808 0.808
Sn 0.496 0.156 0.841
Energy 39.91 meV per atom.

O15: a 8.528, b 9.302, c 12.654, α 86.7, β 78.9, γ 89.6
Y 0.982 0.399 0.619
Y 0.333 0.912 0.684
Sn 0.080 0.080 0.579
Y 0.563 0.445 0.673
Zn 0.737 0.376 0.445
Y 0.944 0.053 0.823
Y 0.424 0.266 0.157
Y 0.385 0.271 0.496
Y 0.172 0.588 0.807
Y 0.525 0.103 0.877
Y 0.707 0.097 0.599
Sn 0.763 0.125 0.057
Sn 0.252 0.252 0.749
Y 0.123 0.233 0.003
Y 0.072 0.237 0.347
Y 0.798 0.410 0.897
Sn 0.422 0.421 0.921
Y 0.475 0.897 0.123
Y 0.828 0.412 0.193
Sn 0.578 0.579 0.079
Y 0.056 0.947 0.177
Sn 0.237 0.875 0.943
Y 0.437 0.555 0.327
Y 0.928 0.763 0.653
Y 0.877 0.767 0.997
Y 0.667 0.088 0.316
Y 0.018 0.601 0.381
Y 0.202 0.590 0.103
Zn 0.263 0.624 0.555
Sn 0.748 0.748 0.251
Y 0.615 0.729 0.504
Y 0.576 0.734 0.843
Y 0.293 0.903 0.401
Sn 0.920 0.920 0.421
Energy 40.50 meV per atom.

## Every temperature

Canonical Monte Carlo (mchammer), cooling 16 boxes of 6×6×6 cells with 1080 shared sites, for about 406 kept sweeps at each temperature. Energies are from the lowest ordering in DFT, and ± is the standard error over the boxes. Vibrations are left out. The random limit has 19.71 meV per atom (± 0.52 over refits, in its height over the lowest ordering's fitted energy), and an entropy of 0.1472 k per atom, from which the rest is integrated. Its error grows on cooling, and can take it below zero
| T (K) | Energy (meV/atom) | Heat capacity (k per shared site) | Entropy (k/atom) | Free energy (meV/atom) |
| --- | --- | --- | --- | --- |
| 40000 | 18.48 ± 0.01 | 0.001 ± 0.000 | 0.1470 | −488.22 |
| 16000 | 16.81 ± 0.01 | 0.007 ± 0.000 | 0.1462 | −184.70 |
| 9000 | 14.80 ± 0.01 | 0.020 ± 0.000 | 0.1441 | −96.98 |
| 6000 | 12.68 ± 0.01 | 0.038 ± 0.001 | 0.1407 | −60.07 |
| 4000 | 10.06 ± 0.01 | 0.070 ± 0.001 | 0.1344 | −36.26 |
| 3000 | 8.07 ± 0.01 | 0.088 ± 0.002 | 0.1277 | −24.93 |
| 2400 | 6.64 ± 0.01 | 0.098 ± 0.002 | 0.1214 | −18.47 |
| 2000 | 5.63 ± 0.01 | 0.100 ± 0.002 | 0.1160 | −14.37 |
| 1700 | 4.87 ± 0.01 | 0.099 ± 0.002 | 0.1112 | −11.43 |
| 1450 | 4.25 ± 0.00 | 0.093 ± 0.002 | 0.1066 | −9.08 |
| 1200 | 3.65 ± 0.00 | 0.093 ± 0.002 | 0.1014 | −6.83 |
| 1050 | 3.28 ± 0.00 | 0.100 ± 0.003 | 0.0976 | −5.54 |
| 900 | 2.87 ± 0.00 | 0.112 ± 0.001 | 0.0926 | −4.31 |
| 780 | 2.52 ± 0.00 | 0.130 ± 0.002 | 0.0877 | −3.38 |
| 680 | 2.16 ± 0.00 | 0.148 ± 0.004 | 0.0820 | −2.64 |
| 600 | 1.83 ± 0.00 | 0.170 ± 0.005 | 0.0760 | −2.10 |
| 520 | 1.47 ± 0.00 | 0.184 ± 0.004 | 0.0685 | −1.60 |
| 450 | 1.12 ± 0.00 | 0.212 ± 0.003 | 0.0600 | −1.21 |
| 440 | 1.07 ± 0.00 | 0.216 ± 0.003 | 0.0587 | −1.16 |
| 423 | 0.97 ± 0.00 | 0.212 ± 0.003 | 0.0562 | −1.07 |
| 406 | 0.88 ± 0.00 | 0.218 ± 0.003 | 0.0535 | −0.99 |
| 390 | 0.79 ± 0.00 | 0.229 ± 0.004 | 0.0508 | −0.92 |
| 372 | 0.68 ± 0.00 | 0.229 ± 0.002 | 0.0477 | −0.84 |
| 355 | 0.59 ± 0.00 | 0.238 ± 0.003 | 0.0446 | −0.78 |
| 340 | 0.50 ± 0.00 | 0.231 ± 0.003 | 0.0417 | −0.72 |
| 322 | 0.39 ± 0.00 | 0.238 ± 0.005 | 0.0378 | −0.66 |
| 300 | 0.26 ± 0.00 | 0.229 ± 0.005 | 0.0331 | −0.59 |
| 288 | 0.19 ± 0.00 | 0.220 ± 0.004 | 0.0303 | −0.56 |
| 271 | 0.10 ± 0.00 | 0.208 ± 0.005 | 0.0263 | −0.52 |
| 260 | 0.03 ± 0.00 | 0.203 ± 0.005 | 0.0235 | −0.49 |
| 225 | −0.14 ± 0.00 | 0.168 ± 0.009 | 0.0150 | −0.44 |
| 195 | −0.26 ± 0.01 | 0.099 ± 0.011 | 0.0085 | −0.40 |
| 170 | −0.32 ± 0.00 | 0.050 ± 0.004 | 0.0048 | −0.39 |
| 145 | −0.36 ± 0.00 | 0.032 ± 0.008 | 0.0019 | −0.38 |
| 125 | −0.37 ± 0.00 | 0.004 ± 0.003 | 0.0005 | −0.38 |
| 105 | −0.38 ± 0.00 | 0.000 ± 0.000 | 0.0004 | −0.38 |
| 90 | −0.38 ± 0.00 | 0.000 ± 0.000 | 0.0004 | −0.38 |
| 75 | −0.38 ± 0.00 | 0.000 ± 0.000 | 0.0004 | −0.38 |
| 62 | −0.38 ± 0.00 | 0.000 ± 0.000 | 0.0004 | −0.38 |
| 50 | −0.38 ± 0.00 | 0.000 ± 0.000 | 0.0004 | −0.38 |
| 40 | −0.38 ± 0.00 | 0.000 ± 0.000 | 0.0004 | −0.38 |

Order of Zn/Sn in those boxes. α is the Warren–Cowley parameter of a shell, with its number of neighbours: negative where unlike neighbours are commoner than by chance. The strongest wave's share of the occupations' variance, and the correlation beyond a quarter of the box along each axis (a root mean square), are near 0 without long-range order. Both leave out the order that comes from each element's preference for kinds of site, which the next table has, so they are also 0 in a crystal that is fully ordered in that way
| T (K) | α at 2.94 Å (0.4) | α at 3.36 Å (0.8) | α at 4.04 Å (0.8) | α at 4.47 Å (1.6) | α at 4.57 Å (0.4) | Strongest wave | Far along a | Far along b | Far along c |
| --- | --- | --- | --- | --- | --- | --- | --- | --- | --- |
| 40000 | −0.035 | −0.047 | −0.002 | 0.014 | 0.062 | 0.023 | 0.03 | 0.03 | 0.03 |
| 16000 | −0.076 | −0.114 | −0.012 | 0.037 | 0.155 | 0.023 | 0.03 | 0.03 | 0.03 |
| 9000 | −0.118 | −0.193 | −0.041 | 0.057 | 0.273 | 0.023 | 0.03 | 0.03 | 0.03 |
| 6000 | −0.159 | −0.273 | −0.086 | 0.079 | 0.409 | 0.023 | 0.03 | 0.03 | 0.03 |
| 4000 | −0.200 | −0.378 | −0.179 | 0.111 | 0.592 | 0.023 | 0.03 | 0.03 | 0.03 |
| 3000 | −0.209 | −0.455 | −0.274 | 0.138 | 0.729 | 0.023 | 0.03 | 0.03 | 0.03 |
| 2400 | −0.219 | −0.527 | −0.371 | 0.166 | 0.829 | 0.023 | 0.03 | 0.03 | 0.03 |
| 2000 | −0.208 | −0.589 | −0.467 | 0.198 | 0.898 | 0.023 | 0.03 | 0.03 | 0.03 |
| 1700 | −0.187 | −0.646 | −0.559 | 0.233 | 0.942 | 0.023 | 0.03 | 0.03 | 0.03 |
| 1450 | −0.146 | −0.716 | −0.662 | 0.277 | 0.970 | 0.022 | 0.03 | 0.03 | 0.03 |
| 1200 | −0.093 | −0.809 | −0.786 | 0.334 | 0.988 | 0.022 | 0.03 | 0.03 | 0.03 |
| 1050 | −0.045 | −0.876 | −0.876 | 0.377 | 0.995 | 0.021 | 0.03 | 0.03 | 0.03 |
| 900 | 0.017 | −0.969 | −0.991 | 0.434 | 0.998 | 0.020 | 0.03 | 0.03 | 0.03 |
| 780 | 0.095 | −1.062 | −1.104 | 0.489 | 1.000 | 0.019 | 0.03 | 0.03 | 0.03 |
| 680 | 0.177 | −1.164 | −1.218 | 0.546 | 1.000 | 0.018 | 0.03 | 0.03 | 0.03 |
| 600 | 0.262 | −1.267 | −1.326 | 0.601 | 1.000 | 0.016 | 0.02 | 0.02 | 0.02 |
| 520 | 0.363 | −1.386 | −1.450 | 0.662 | 1.000 | 0.014 | 0.02 | 0.02 | 0.02 |
| 450 | 0.472 | −1.510 | −1.575 | 0.725 | 1.000 | 0.012 | 0.02 | 0.02 | 0.02 |
| 440 | 0.487 | −1.528 | −1.591 | 0.733 | 1.000 | 0.012 | 0.02 | 0.02 | 0.02 |
| 423 | 0.517 | −1.563 | −1.626 | 0.750 | 1.000 | 0.011 | 0.02 | 0.02 | 0.02 |
| 406 | 0.550 | −1.597 | −1.660 | 0.768 | 1.000 | 0.010 | 0.02 | 0.01 | 0.02 |
| 390 | 0.581 | −1.634 | −1.695 | 0.785 | 1.000 | 0.010 | 0.01 | 0.01 | 0.01 |
| 372 | 0.616 | −1.673 | −1.732 | 0.804 | 1.000 | 0.009 | 0.01 | 0.01 | 0.01 |
| 355 | 0.650 | −1.712 | −1.768 | 0.821 | 1.000 | 0.008 | 0.01 | 0.01 | 0.01 |
| 340 | 0.680 | −1.746 | −1.800 | 0.838 | 1.000 | 0.007 | 0.01 | 0.01 | 0.01 |
| 322 | 0.720 | −1.791 | −1.841 | 0.858 | 1.000 | 0.006 | 0.01 | 0.01 | 0.01 |
| 300 | 0.766 | −1.843 | −1.889 | 0.882 | 1.000 | 0.005 | 0.01 | 0.01 | 0.01 |
| 288 | 0.792 | −1.874 | −1.916 | 0.895 | 1.000 | 0.005 | 0.01 | 0.01 | 0.01 |
| 271 | 0.828 | −1.915 | −1.952 | 0.913 | 1.000 | 0.004 | 0.01 | 0.01 | 0.01 |
| 260 | 0.851 | −1.941 | −1.975 | 0.925 | 1.000 | 0.003 | 0.01 | 0.01 | 0.01 |
| 225 | 0.916 | −2.019 | −2.041 | 0.958 | 1.000 | 0.002 | 0.00 | 0.00 | 0.00 |
| 195 | 0.959 | −2.071 | −2.084 | 0.979 | 1.000 | 0.001 | 0.00 | 0.00 | 0.00 |
| 170 | 0.980 | −2.098 | −2.105 | 0.990 | 1.000 | 0.000 | 0.00 | 0.00 | 0.00 |
| 145 | 0.994 | −2.117 | −2.119 | 0.997 | 1.000 | 0.000 | 0.00 | 0.00 | 0.00 |
| 125 | 0.999 | −2.124 | −2.124 | 1.000 | 1.000 | 0.000 | 0.00 | 0.00 | 0.00 |
| 105 | 1.000 | −2.125 | −2.125 | 1.000 | 1.000 | 0.000 | 0.00 | 0.00 | 0.00 |
| 90 | 1.000 | −2.125 | −2.125 | 1.000 | 1.000 | 0.000 | 0.00 | 0.00 | 0.00 |
| 75 | 1.000 | −2.125 | −2.125 | 1.000 | 1.000 | 0.000 | 0.00 | 0.00 | 0.00 |
| 62 | 1.000 | −2.125 | −2.125 | 1.000 | 1.000 | 0.000 | 0.00 | 0.00 | 0.00 |
| 50 | 1.000 | −2.125 | −2.125 | 1.000 | 1.000 | 0.000 | 0.00 | 0.00 | 0.00 |
| 40 | 1.000 | −2.125 | −2.125 | 1.000 | 1.000 | 0.000 | 0.00 | 0.00 | 0.00 |

The three sizes side by side, as 4×4×4 / 4×6×6 / 6×6×6 cells, with about 2667 / 1268 / 406 kept sweeps at each temperature. A larger box whose energy stays above a smaller one's may have fallen out of equilibrium, and its entropy is then too high
| T (K) | Energy (meV/atom) | Heat capacity (k per shared site) | Strongest wave of Zn/Sn |
| --- | --- | --- | --- |
| 40000 | 18.45 / 18.47 / 18.48 | 0.00 / 0.00 / 0.00 | 0.07 / 0.03 / 0.02 |
| 16000 | 16.78 / 16.78 / 16.81 | 0.01 / 0.01 / 0.01 | 0.07 / 0.03 / 0.02 |
| 9000 | 14.77 / 14.79 / 14.80 | 0.02 / 0.02 / 0.02 | 0.07 / 0.03 / 0.02 |
| 6000 | 12.68 / 12.68 / 12.68 | 0.04 / 0.04 / 0.04 | 0.07 / 0.03 / 0.02 |
| 4000 | 10.06 / 10.05 / 10.06 | 0.07 / 0.07 / 0.07 | 0.07 / 0.03 / 0.02 |
| 3000 | 8.05 / 8.08 / 8.07 | 0.09 / 0.09 / 0.09 | 0.07 / 0.03 / 0.02 |
| 2400 | 6.61 / 6.64 / 6.64 | 0.10 / 0.10 / 0.10 | 0.06 / 0.03 / 0.02 |
| 2000 | 5.61 / 5.63 / 5.63 | 0.10 / 0.10 / 0.10 | 0.06 / 0.03 / 0.02 |
| 1700 | 4.84 / 4.87 / 4.87 | 0.10 / 0.10 / 0.10 | 0.06 / 0.03 / 0.02 |
| 1450 | 4.24 / 4.24 / 4.25 | 0.09 / 0.10 / 0.09 | 0.06 / 0.03 / 0.02 |
| 1200 | 3.64 / 3.64 / 3.65 | 0.10 / 0.10 / 0.09 | 0.06 / 0.03 / 0.02 |
| 1050 | 3.27 / 3.28 / 3.28 | 0.10 / 0.10 / 0.10 | 0.06 / 0.03 / 0.02 |
| 900 | 2.86 / 2.88 / 2.87 | 0.11 / 0.11 / 0.11 | 0.05 / 0.03 / 0.02 |
| 780 | 2.49 / 2.50 / 2.52 | 0.13 / 0.13 / 0.13 | 0.05 / 0.03 / 0.02 |
| 680 | 2.14 / 2.15 / 2.16 | 0.15 / 0.14 / 0.15 | 0.05 / 0.02 / 0.02 |
| 600 | 1.82 / 1.82 / 1.83 | 0.17 / 0.17 / 0.17 | 0.04 / 0.02 / 0.02 |
| 520 | 1.46 / 1.47 / 1.47 | 0.19 / 0.19 / 0.18 | 0.04 / 0.02 / 0.01 |
| 450 | 1.10 / 1.12 / 1.12 | 0.21 / 0.21 / 0.21 | 0.03 / 0.02 / 0.01 |
| 440 | 1.05 / 1.06 / 1.07 | 0.22 / 0.22 / 0.22 | 0.03 / 0.02 / 0.01 |
| 423 | 0.95 / 0.97 / 0.97 | 0.22 / 0.22 / 0.21 | 0.03 / 0.02 / 0.01 |
| 406 | 0.86 / 0.88 / 0.88 | 0.22 / 0.22 / 0.22 | 0.03 / 0.01 / 0.01 |
| 390 | 0.78 / 0.78 / 0.79 | 0.23 / 0.23 / 0.23 | 0.03 / 0.01 / 0.01 |
| 372 | 0.66 / 0.68 / 0.68 | 0.23 / 0.23 / 0.23 | 0.02 / 0.01 / 0.01 |
| 355 | 0.56 / 0.58 / 0.59 | 0.24 / 0.23 / 0.24 | 0.02 / 0.01 / 0.01 |
| 340 | 0.48 / 0.49 / 0.50 | 0.23 / 0.24 / 0.23 | 0.02 / 0.01 / 0.01 |
| 322 | 0.36 / 0.38 / 0.39 | 0.24 / 0.23 / 0.24 | 0.02 / 0.01 / 0.01 |
| 300 | 0.23 / 0.25 / 0.26 | 0.24 / 0.23 / 0.23 | 0.01 / 0.01 / 0.01 |
| 288 | 0.17 / 0.19 / 0.19 | 0.25 / 0.23 / 0.22 | 0.01 / 0.01 / 0.00 |
| 271 | 0.07 / 0.09 / 0.10 | 0.22 / 0.22 / 0.21 | 0.01 / 0.01 / 0.00 |
| 260 | 0.01 / 0.03 / 0.03 | 0.23 / 0.21 / 0.20 | 0.01 / 0.00 / 0.00 |
| 225 | −0.16 / −0.15 / −0.14 | 0.16 / 0.17 / 0.17 | 0.00 / 0.00 / 0.00 |
| 195 | −0.29 / −0.26 / −0.26 | 0.12 / 0.13 / 0.10 | 0.00 / 0.00 / 0.00 |
| 170 | −0.35 / −0.33 / −0.32 | 0.05 / 0.07 / 0.05 | 0.00 / 0.00 / 0.00 |
| 145 | −0.37 / −0.37 / −0.36 | 0.01 / 0.02 / 0.03 | 0.00 / 0.00 / 0.00 |
| 125 | −0.38 / −0.38 / −0.37 | 0.00 / 0.00 / 0.00 | 0.00 / 0.00 / 0.00 |
| 105 | −0.38 / −0.38 / −0.38 | 0.00 / 0.00 / 0.00 | 0.00 / 0.00 / 0.00 |
| 90 | −0.38 / −0.38 / −0.38 | 0.00 / 0.00 / 0.00 | 0.00 / 0.00 / 0.00 |
| 75 | −0.38 / −0.38 / −0.38 | 0.00 / 0.00 / 0.00 | 0.00 / 0.00 / 0.00 |
| 62 | −0.38 / −0.38 / −0.38 | 0.00 / 0.00 / 0.00 | 0.00 / 0.00 / 0.00 |
| 50 | −0.38 / −0.38 / −0.38 | 0.00 / 0.00 / 0.00 | 0.00 / 0.00 / 0.00 |
| 40 | −0.38 / −0.38 / −0.38 | 0.00 / 0.00 / 0.00 | 0.00 / 0.00 / 0.00 |
